# The study of a defect in HSE06 for F1-1: Na3Hg2HN6O19

Its self-consistent runs, the preliminary ones and those for corrections included. Energies and band edges depend on the cutoff and k-points, and different programs and functionals share no zero. A gap that is reported also takes in k-points off these meshes
| Program | Functional | Cutoff (eV) | Cell | Å³/atom | k-points | Energy (eV) | Band edges on its mesh (eV) | Pressure (GPa) | Largest force (eV/Å) |
| --- | --- | --- | --- | --- | --- | --- | --- | --- | --- |
| Our DFT code | r2scan+rvv10 | 500 | Na6Hg4N12H2O38 | 12.059 | 8 | −90413.03148 | 3.0207 6.0335 | 0.077 | 0.0655 |
| Our DFT code | r2scan+rvv10 | 500 | Na6Hg4N12H2O38 | 12.105 | 8 | −90413.03467 | 2.9877 5.9978 | −0.001 | 0.0061 |
| Our DFT code | r2scan+rvv10 | 500 | Na6Hg4N12H2O38 | 12.105 | 22 | −90413.03474 | 2.9932 5.9978 | −0.001 | 0.0061 |
| Our DFT code | r2scan (the frozen core as stored) | 500 | Na6Hg4N12H2O38 | 12.105 | 8 | −90442.22772 | 2.9933 6.0263 | 0.839 | 0.0817 |
| Our DFT code | r2scan (the frozen core as stored) | 500 | Na6Hg4N12H2O38 | 12.105 | 22 | −90442.22779 | 2.9987 6.0263 | 0.839 | 0.0817 |
| Our DFT code | r2scan (the frozen core as stored) | 500 | Na6Hg4N12H2O38 | 12.105 | 22 | −90442.22779 | 2.9987 6.0263 |  |  |
| Our DFT code | hse06 (the frozen core as stored) | 500 | Na6Hg4N12H2O38 | 12.105 | 4 | −90319.36185 | 2.0560 6.4898 |  |  |
| Our DFT code | r2scan (the frozen core as stored) | 500 | Na6Hg4N12H2O38 | 12.105 | 12 | −90442.22774 | 2.9958 6.0263 | 0.839 | 0.0817 |
| VASP | r2scan | 420 | Na6Hg4N12H2O38 | 12.105 | 12 | −603.39385 |  | −0.624 | 0.7388 |
| VASP | r2scan+rvv10 | 420 | Na6Hg4N12H2O38 | 12.105 | 12 | −591.37895 |  | −1.480 | 0.7997 |
| Our DFT code | r2scan | 500 | Na6Hg4N12H2O38 | 12.105 | 8 | −90442.21255 | 2.9954 6.0295 | 0.881 | 0.0697 |
| Our DFT code | r2scan | 500 | Na6Hg4N12H2O38 | 12.105 | 22 | −90442.21261 | 3.0008 6.0295 | 0.881 | 0.0697 |
| Our DFT code | r2scan | 500 | Na6Hg4N12H2O38 | 12.105 | 8 | −90442.21255 | 2.9954 6.0295 |  |  |
| Our DFT code | r2scan | 500 | Na6Hg4N12H2O38 | 12.105 | 10 | −90442.21254 | 2.9954 6.0295 |  |  |
| VASP | r2scan+rvv10 | 420 | Na6Hg4N12H2O38 | 12.105 | 12 | −591.37895 |  | −1.479 | 0.7996 |

Its other runs
| Program | Run | Functional | Cutoff or basis | Atoms | k-mesh | Charge | Energy (eV) | Levels round the gap (eV) |
| --- | --- | --- | --- | --- | --- | --- | --- | --- |
| VASP | supercell | pbesol | 420 eV | 124 | one point |  | −725.83590 | −0.016 −0.007 2.590 2.600 |
| VASP | supercell | pbesol | 420 eV | 123 | one point | -1 | −719.31900 | 0.144 0.179 2.467 2.500 |
| VASP | supercell | pbesol | 420 eV | 123 | one point | -1 | −719.71575 | −0.042 0.096 2.448 2.500 |
| VASP | supercell | pbesol | 420 eV | 123 | one point | -1 | −719.59956 | −0.080 0.088 2.461 2.491 |
| VASP | supercell | pbesol | 420 eV | 123 | one point | +1 | −719.46250 | −0.223 −0.214 −0.199 2.468 |
| VASP | supercell | pbesol | 420 eV | 123 | one point | +1 | −719.46050 | −0.226 −0.219 −0.207 2.469 |
| VASP | supercell | pbesol | 420 eV | 123 | one point | +1 | −719.45286 | −0.228 −0.218 −0.207 2.466 |
| VASP | supercell | pbesol | 420 eV | 123 | one point |  | −719.65725 | −0.184 −0.166 2.468 2.498; −0.126 −0.112 −0.110 2.474 |
| VASP | supercell | pbesol | 420 eV | 123 | one point |  | −719.65122 | −0.185 −0.164 2.474 2.483; −0.124 −0.111 −0.108 2.480 |
| VASP | supercell | r2scan+rvv10 | 420 eV | 124 | one point |  | −1182.88181 | −0.536 −0.535 2.486 2.504 |
| VASP | supercell | r2scan+rvv10 | 420 eV | 123 | one point | -1 | −1174.75029 | −0.557 −0.419 2.343 2.402 |
| VASP | supercell | r2scan+rvv10 | 420 eV | 123 | one point |  | −1174.17659 | −0.709 −0.697 2.371 2.397; −0.638 −0.626 −0.622 2.380 |
| VASP | supercell distorted for a carrier | pbesol | 420 eV | 123 | one point | -1 | −718.92706 | 0.184 1.734 2.333 2.413 |
| VASP | supercell distorted for a carrier | pbesol | 420 eV | 123 | one point | -1 | −718.77096 | 0.367 1.739 2.315 2.448 |
| VASP | supercell distorted for a carrier | pbesol | 420 eV | 123 | one point | -1 | −718.91813 | 0.197 1.746 2.341 2.404 |
| VASP | supercell distorted for a carrier | pbesol | 420 eV | 123 | one point | -1 | −718.95545 | 0.084 1.513 2.354 2.406 |
| VASP | supercell distorted for a carrier | pbesol | 420 eV | 123 | one point | -1 | −718.88981 | 0.213 1.776 2.331 2.406 |
| VASP | supercell distorted for a carrier | r2scan+rvv10 | 420 eV | 123 | one point | -1 | −1173.95939 | −0.214 1.248 2.224 2.305 |
| VASP | supercell distorted for a carrier | r2scan+rvv10 | 420 eV | 123 | one point | -1 | −1173.72865 | −0.059 1.226 2.204 2.348 |
| VASP | supercell | pbesol | 420 eV | 123 | one point | -1 | −719.71522 | −0.065 0.136 2.446 2.501 |
| VASP | supercell | pbesol | 420 eV | 123 | one point | -1 | −719.70687 | −0.030 0.064 2.436 2.508 |
| VASP | supercell | hse06 | 420 eV | 123 | one point | -1 | −882.84380 | −1.486 −1.331 2.829 2.891 |
| VASP | supercell | hse06 | 420 eV | 124 | one point |  | −888.81962 | −1.467 −1.462 2.975 2.996 |
| VASP | supercell | hse06 | 420 eV | 123 | one point |  | −881.71593 | −1.462 −1.382 2.640 2.792; −1.458 −1.381 −1.114 2.720 |
